# A search for the full decomposition for S1: Zn3BP3O12

Its self-consistent runs, the preliminary ones and those for corrections included. Energies and band edges depend on the cutoff and k-points, and different programs and functionals share no zero
| Program | Functional | Cutoff (eV) | Cell | Å³/atom | k-points | Energy (eV) | Pressure (GPa) | Largest force (eV/Å) |
| --- | --- | --- | --- | --- | --- | --- | --- | --- |
| VASP | r2scan+rvv10 (spin) | 500 | B1P1O4 | 10.578 | 14 | −54.27957 |  | 0.0778 |
| VASP | r2scan+rvv10 | 600 | B1P1O4 | 10.249 | 14 | −54.29818 | 0.011 | 0.0051 |
| VASP | r2scan+rvv10 | 600 | B1P1O4 | 10.249 | 48 | −54.29821 | −0.064 | 0.0052 |
| VASP | r2scan+rvv10 (spin) | 500 | Zn4B6O13 | 9.021 | 4 | −206.47246 |  | 0.1612 |
| VASP | r2scan+rvv10 | 600 | Zn4B6O13 | 8.992 | 4 | −206.46932 | 0.078 | 0.0063 |
| VASP | r2scan+rvv10 | 600 | Zn4B6O13 | 8.992 | 10 | −206.47009 | 0.102 | 0.0051 |
| VASP | r2scan+rvv10 (spin) | 500 | Zn12P12O42 | 11.162 | 4 | −597.01555 |  | 0.3752 |
| VASP | r2scan+rvv10 | 600 | Zn12P12O42 | 10.908 | 4 | −597.24446 | −0.000 | 0.0108 |
| VASP | r2scan+rvv10 | 600 | Zn12P12O42 | 10.908 | 13 | −597.24611 | 0.113 | 0.0100 |
| VASP | r2scan+rvv10 (spin) | 500 | B1P1 | 11.636 | 16 | −17.15791 |  | 0.0000 |
| VASP | r2scan+rvv10 | 600 | B1P1 | 11.636 | 10 | −17.12297 | 0.018 | 0.0000 |
| VASP | r2scan+rvv10 | 600 | B1P1 | 11.636 | 35 | −17.17616 | −0.339 | 0.0000 |
| VASP | r2scan+rvv10 (spin) | 500 | Zn24P16 | 18.228 | 4 | −355.89036 |  | 0.0676 |
| VASP | r2scan+rvv10 | 600 | Zn24P16 | 18.140 | 4 | −355.90752 | −0.100 | 0.0133 |
| VASP | r2scan+rvv10 | 600 | Zn24P16 | 18.140 | 10 | −355.90997 | −0.374 | 0.0160 |
| VASP | r2scan+rvv10 | 600 | Zn24P16 | 18.140 | 9 | −355.95503 | −0.216 | 0.0179 |
